# A search for the first reaction for S12: CaTi2V4O15

Its self-consistent runs, the preliminary ones and those for corrections included. Energies and band edges depend on the cutoff and k-points, and different programs and functionals share no zero
| Program | Functional | Cutoff (eV) | Cell | Å³/atom | k-points | Energy (eV) | Pressure (GPa) | Largest force (eV/Å) |
| --- | --- | --- | --- | --- | --- | --- | --- | --- |
| VASP | r2scan+rvv10 (spin) | 500 | Ti4O8 | 10.222 | 16 | −146.40333 |  | 0.0331 |
| VASP | r2scan+rvv10 | 600 | Ti4O8 | 10.145 | 12 | −146.45188 | 0.024 | 0.0082 |
| VASP | r2scan+rvv10 | 600 | Ti4O8 | 10.145 | 39 | −146.45347 | 0.033 | 0.0082 |
| VASP | r2scan+rvv10 (spin) | 500 | V4O10 | 18.057 | 10 | −154.86700 |  | 1.0012 |
| VASP | r2scan+rvv10 | 600 | V4O10 | 12.313 | 6 | −155.91010 | −0.083 | 0.0280 |
| VASP | r2scan+rvv10 | 600 | V4O10 | 12.325 | 8 | −155.91147 | −0.019 | 0.0068 |
| VASP | r2scan+rvv10 | 600 | V4O10 | 12.325 | 33 | −155.91144 | 0.027 | 0.0085 |
| VASP | r2scan+rvv10 (spin) | 500 | Ca1V2O6 | 14.089 | 15 | −103.47917 |  | 0.5809 |
| VASP | r2scan+rvv10 | 600 | Ca1V2O6 | 13.457 | 12 | −103.55639 | −0.012 | 0.0044 |
| VASP | r2scan+rvv10 | 600 | Ca1V2O6 | 13.457 | 57 | −103.55599 | −0.039 | 0.0030 |
| VASP | r2scan+rvv10 (spin) | 500 | Ca4V4O14 | 13.231 | 14 | −257.90522 |  | 0.5147 |
| VASP | r2scan+rvv10 | 600 | Ca4V4O14 | 12.869 | 10 | −258.07545 | −0.146 | 0.0177 |
| VASP | r2scan+rvv10 | 600 | Ca4V4O14 | 12.869 | 42 | −258.07535 | −0.045 | 0.0197 |
| VASP | r2scan+rvv10 (spin) | 500 | Ti4V8O28 | 15.810 | 4 | −457.86078 |  | 0.3765 |
| VASP | r2scan+rvv10 | 600 | Ti4V8O28 | 15.529 | 4 | −458.15090 | 0.030 | 0.0053 |
| VASP | r2scan+rvv10 | 600 | Ti4V8O28 | 15.529 | 6 | −458.16133 | −0.124 | 0.0051 |
| VASP | r2scan+rvv10 (spin) | 500 | Ti2O4 | 10.403 | 15 | −73.14892 |  | 0.0108 |
| VASP | r2scan+rvv10 | 600 | Ti2O4 | 10.331 | 12 | −73.17050 | 0.100 | 0.0048 |
| VASP | r2scan+rvv10 | 600 | Ti2O4 | 10.331 | 42 | −73.17343 | 0.074 | 0.0068 |
| VASP | r2scan+rvv10 | 600 | O1H2 | 650.000 | 1 | −15.06426 | −0.002 | 0.0012 |
| VASP | r2scan+rvv10 (spin) | 500 | H24O12 | 7.553 | 6 | −189.25167 |  | 0.1471 |
| VASP | r2scan+rvv10 | 600 | H24O12 | 7.623 | 6 | −189.36414 | 0.038 | 0.0126 |
| VASP | r2scan+rvv10 | 600 | H24O12 | 7.623 | 16 | −189.36403 | −0.232 | 0.0126 |
| VASP | r2scan+rvv10 (spin) | 500 | H24O12 | 7.799 | 6 | −189.14530 |  | 0.1302 |
| VASP | r2scan+rvv10 | 600 | H24O12 | 7.701 | 6 | −189.29031 | 0.011 | 0.0062 |
| VASP | r2scan+rvv10 | 600 | H24O12 | 7.701 | 18 | −189.29003 | −0.193 | 0.0065 |
| VASP | r2scan+rvv10 (spin) | 500 | H8O4 | 6.227 | 12 | −63.04217 |  | 0.1829 |
| VASP | r2scan+rvv10 | 600 | H8O4 | 6.064 | 12 | −63.09340 | 0.126 | 0.0226 |
| VASP | r2scan+rvv10 | 600 | H8O4 | 6.064 | 40 | −63.09294 | −0.169 | 0.0225 |
| VASP | r2scan+rvv10 (spin) | 500 | V6H6O18 | 11.416 | 9 | −280.53786 |  | 0.9338 |
| VASP | r2scan+rvv10 | 600 | V6H6O18 | 10.371 | 7 | −280.95370 | −0.023 | 0.0215 |
| VASP | r2scan+rvv10 | 600 | V6H6O18 | 10.371 | 26 | −280.95555 | −0.081 | 0.0220 |
| VASP | r2scan+rvv10 (spin) | 500 | Ca2H32O20 | 7.799 | 6 | −312.47074 |  | 0.8305 |
| VASP | r2scan+rvv10 | 600 | Ca2H32O20 | 7.431 | 5 | −312.88419 | 0.034 | 0.0394 |
| VASP | r2scan+rvv10 | 600 | Ca2H32O20 | 7.431 | 22 | −312.88179 | −0.178 | 0.0402 |
| VASP | r2scan+rvv10 (spin) | 500 | V4H6O12 | 9.710 | 9 | −194.45347 |  | 0.3712 |
| VASP | r2scan+rvv10 (spin) | 600 | V4H6O12 | 9.254 | 16 | −194.90775 | −0.075 | 0.0207 |
| VASP | r2scan+rvv10 (spin) | 600 | V4H6O12 | 9.254 | 42 | −194.90856 | −0.072 | 0.0183 |
| VASP | r2scan+rvv10 | 500 | V4H6O12 | 9.254 | 16 | −194.19245 |  | 0.4541 |
| VASP | r2scan+rvv10 (spin) | 500 | V4H6O12 | 9.254 | 16 | −194.79559 |  | 0.0485 |
| VASP | r2scan+rvv10 (spin) | 500 | V4H6O12 | 9.254 | 16 | −194.43567 |  | 0.4879 |
| VASP | r2scan+rvv10 (spin) | 500 | V4H6O12 | 9.254 | 16 | −194.40572 |  | 0.5517 |
| VASP | r2scan+rvv10 (spin) | 500 | V4H6O12 | 9.254 | 16 | −194.78675 |  | 0.0490 |
| VASP | r2scan+rvv10 (spin) | 600 | V4H6O12 | 9.254 | 34 | −194.90851 | −0.015 | 0.0181 |
